# A pull to the peak of the stress for F1-1: K3Na7Li8Si6O3F36

Its self-consistent runs, the preliminary ones and those for corrections included. Energies and band edges depend on the cutoff and k-points, and different programs and functionals share no zero. A gap that is reported also takes in k-points off these meshes
| Program | Functional | Cutoff (eV) | Cell | Å³/atom | k-points | Energy (eV) | Band edges on its mesh (eV) | Pressure (GPa) | Largest force (eV/Å) |
| --- | --- | --- | --- | --- | --- | --- | --- | --- | --- |
| Our DFT code | r2scan+rvv10 | 500 | K3Na7Li8Si6O3F36 | 11.719 | 10 | −51448.62188 | 1.7212 8.2673 | −0.002 | 0.0097 |
| Our DFT code | r2scan+rvv10 | 500 | K3Na7Li8Si6O3F36 | 11.719 | 31 | −51448.62173 | 1.7214 8.2673 | −0.001 | 0.0097 |
| Our DFT code | r2scan+rvv10 | 500 | K3Na7Li8Si6O3F36 | 11.770 | 14 | −51448.60895 | 1.6857 8.2146 | −0.189 | 0.0010 |
| Our DFT code | r2scan+rvv10 | 500 | K3Na7Li8Si6O3F36 | 11.889 | 14 | −51448.59515 | 1.6021 8.0804 | −0.527 | 0.0013 |
| Our DFT code | r2scan+rvv10 | 500 | K3Na7Li8Si6O3F36 | 11.889 | 14 | −51448.59403 | 1.6079 8.0838 | −0.586 | 0.0011 |
| Our DFT code | r2scan+rvv10 | 500 | K3Na7Li8Si6O3F36 | 11.770 | 14 | −51448.60202 | 1.6801 8.2166 | −0.206 | 0.0010 |
| Our DFT code | r2scan+rvv10 | 500 | K3Na7Li8Si6O3F36 | 11.770 | 14 | −51448.60371 | 1.6830 8.2209 | −0.189 | 0.0018 |
| Our DFT code | r2scan+rvv10 | 500 | K3Na7Li8Si6O3F36 | 11.770 | 14 | −51448.60321 | 1.6852 8.2168 | −0.174 | 0.0010 |
| Our DFT code | r2scan+rvv10 | 500 | K3Na7Li8Si6O3F36 | 11.765 | 14 | −51448.60945 | 1.6887 8.2229 | −0.180 | 0.0014 |
| Our DFT code | r2scan+rvv10 | 500 | K3Na7Li8Si6O3F36 | 11.893 | 14 | −51448.43326 | 1.6223 8.0895 | −0.652 | 0.0006 |
| Our DFT code | r2scan+rvv10 | 500 | K3Na7Li8Si6O3F36 | 11.900 | 14 | −51448.43346 | 1.6163 8.0814 | −0.671 | 0.0008 |
| Our DFT code | r2scan+rvv10 | 500 | K3Na7Li8Si6O3F36 | 12.064 | 14 | −51447.95081 | 1.5751 7.8929 | −1.000 | 0.0007 |
| Our DFT code | r2scan+rvv10 | 500 | K3Na7Li8Si6O3F36 | 12.083 | 14 | −51447.95188 | 1.5663 7.8725 | −1.066 | 0.0014 |
| Our DFT code | r2scan+rvv10 | 500 | K3Na7Li8Si6O3F36 | 12.248 | 14 | −51447.28652 | 1.5207 7.6681 | −1.359 | 0.0083 |
| Our DFT code | r2scan+rvv10 | 500 | K3Na7Li8Si6O3F36 | 12.300 | 14 | −51447.29300 | 1.4674 7.6189 | −1.436 | 0.0053 |
| Our DFT code | r2scan+rvv10 | 500 | K3Na7Li8Si6O3F36 | 12.503 | 14 | −51446.51831 | 1.3466 7.3880 | −1.492 | 0.0069 |
| Our DFT code | r2scan+rvv10 | 500 | K3Na7Li8Si6O3F36 | 12.560 | 14 | −51446.54014 | 1.3037 7.3291 | −1.475 | 0.0045 |
| Our DFT code | r2scan+rvv10 | 500 | K3Na7Li8Si6O3F36 | 12.577 | 14 | −51446.54112 | 1.2895 7.3149 | −1.503 | 0.0069 |
| Our DFT code | r2scan+rvv10 | 500 | K3Na7Li8Si6O3F36 | 12.840 | 14 | −51445.90051 | 1.2164 7.0146 | −1.509 | 0.0026 |
| Our DFT code | r2scan+rvv10 | 500 | K3Na7Li8Si6O3F36 | 12.719 | 14 | −51445.95168 | 1.3188 7.1122 | −1.339 | 0.0096 |
| Our DFT code | r2scan+rvv10 | 500 | K3Na7Li8Si6O3F36 | 12.561 | 14 | −51445.97784 | 1.4194 7.2399 | −1.069 | 0.0070 |
| Our DFT code | r2scan+rvv10 | 500 | K3Na7Li8Si6O3F36 | 12.548 | 14 | −51445.98155 | 1.4236 7.2478 | −1.067 | 0.0114 |
| Our DFT code | r2scan+rvv10 | 500 | K3Na7Li8Si6O3F36 | 12.543 | 14 | −51445.98224 | 1.4275 7.2525 | −1.067 | 0.0046 |
| Our DFT code | r2scan+rvv10 | 500 | K3Na7Li8Si6O3F36 | 12.440 | 14 | −51446.91667 | 1.3804 7.4652 | −1.448 | 0.0049 |
| Our DFT code | r2scan+rvv10 | 500 | K3Na7Li8Si6O3F36 | 12.447 | 14 | −51446.91751 | 1.3750 7.4574 | −1.441 | 0.0109 |
| Our DFT code | r2scan+rvv10 | 500 | K3Na7Li8Si6O3F36 | 12.710 | 14 | −51446.20663 | 1.3680 7.1859 | −1.317 | 0.0069 |
| Our DFT code | r2scan+rvv10 | 500 | K3Na7Li8Si6O3F36 | 12.705 | 14 | −51446.22017 | 1.3150 7.1679 | −1.377 | 0.0009 |
| Our DFT code | r2scan+rvv10 | 500 | K3Na7Li8Si6O3F36 | 12.618 | 14 | −51446.21291 | 1.3905 7.2273 | −1.233 | 0.0084 |
| Our DFT code | r2scan+rvv10 | 500 | K3Na7Li8Si6O3F36 | 12.648 | 14 | −51446.23568 | 1.3696 7.2087 | −1.306 | 0.0073 |
| Our DFT code | r2scan+rvv10 | 500 | K3Na7Li8Si6O3F36 | 12.628 | 14 | −51446.24012 | 1.3797 7.2266 | −1.276 | 0.0062 |
| Our DFT code | r2scan+rvv10 | 500 | K3Na7Li8Si6O3F36 | 12.517 | 14 | −51446.25687 | 1.4595 7.3203 | −1.166 | 0.0089 |
| Our DFT code | r2scan+rvv10 | 500 | K3Na7Li8Si6O3F36 | 12.488 | 14 | −51446.25758 | 1.4742 7.3458 | −1.142 | 0.0062 |
| Our DFT code | r2scan+rvv10 | 500 | K3Na7Li8Si6O3F36 | 12.513 | 14 | −51446.73062 | 1.3356 7.3832 | −1.470 | 0.0127 |
| Our DFT code | r2scan+rvv10 | 500 | K3Na7Li8Si6O3F36 | 12.641 | 14 | −51446.37187 | 1.4435 7.2630 | −1.389 | 0.0018 |
| Our DFT code | r2scan+rvv10 | 500 | K3Na7Li8Si6O3F36 | 12.638 | 14 | −51446.37915 | 1.4446 7.2668 | −1.406 | 0.0087 |
| Our DFT code | r2scan+rvv10 | 500 | K3Na7Li8Si6O3F36 | 12.609 | 14 | −51446.57296 | 1.5383 7.2731 | −1.493 | 0.0043 |
| Our DFT code | r2scan+rvv10 | 500 | K3Na7Li8Si6O3F36 | 12.340 | 14 | −51446.62228 | 1.6743 7.5213 | −0.977 | 0.0057 |
| Our DFT code | r2scan+rvv10 | 500 | K3Na7Li8Si6O3F36 | 12.360 | 14 | −51446.64004 | 1.6527 7.5014 | −1.114 | 0.0123 |
| Our DFT code | r2scan+rvv10 | 500 | K3Na7Li8Si6O3F36 | 12.341 | 14 | −51446.81434 | 1.5970 7.5294 | −1.255 | 0.0072 |
| Our DFT code | r2scan+rvv10 | 500 | K3Na7Li8Si6O3F36 | 12.228 | 14 | −51446.81912 | 1.6448 7.6394 | −0.975 | 0.0095 |
| Our DFT code | r2scan+rvv10 | 500 | K3Na7Li8Si6O3F36 | 12.233 | 14 | −51446.83219 | 1.6474 7.6360 | −0.943 | 0.0068 |
| Our DFT code | r2scan+rvv10 | 500 | K3Na7Li8Si6O3F36 | 12.202 | 14 | −51446.83519 | 1.6719 7.6642 | −0.819 | 0.0091 |
| Our DFT code | r2scan+rvv10 | 500 | K3Na7Li8Si6O3F36 | 12.193 | 14 | −51446.83557 | 1.6734 7.6750 | −0.795 | 0.0028 |
